# Thermodynamic integration for F3-1: DyZnBi2Cl11

Its self-consistent runs, the preliminary ones and those for corrections included. Energies and band edges depend on the cutoff and k-points, and different programs and functionals share no zero
| Program | Functional | Cutoff (eV) | Cell | Å³/atom | k-points | Energy (eV) | Pressure (GPa) | Largest force (eV/Å) |
| --- | --- | --- | --- | --- | --- | --- | --- | --- |
| VASP | r2scan+rvv10 (4f in the core) | 600 | Dy3Bi6Zn3Cl33 | 26.248 | 7 | −730.24355 | 0.049 | 0.0200 |
| VASP | r2scan+rvv10 (4f in the core) | 600 | Dy6Bi12Zn6Cl66 | 29.323 | 3 | −1437.25701 | 0.901 | 2.6939 |
| VASP | r2scan+rvv10 (4f in the core) | 600 | Dy6Bi12Zn6Cl66 | 31.809 | 3 | −1429.05163 | −0.557 | 3.0772 |
| VASP | r2scan+rvv10 (4f in the core) | 600 | Dy6Bi12Zn6Cl66 | 31.756 | 3 | −1418.50360 | 0.229 | 4.4722 |
| VASP | r2scan+rvv10 (4f in the core) | 600 | Dy6Bi12Zn6Cl66 | 26.732 | 3 | −1455.77054 | −0.035 | 1.5306 |
| VASP | r2scan+rvv10 (4f in the core) | 600 | Dy6Bi12Zn6Cl66 | 35.063 | 3 | −1418.68974 | −0.786 | 4.9933 |
| VASP | r2scan+rvv10 (4f in the core) | 600 | Dy6Bi12Zn6Cl66 | 33.039 | 3 | −1425.19377 | −0.643 | 3.7543 |
| VASP | r2scan+rvv10 (4f in the core) | 600 | Dy6Bi12Zn6Cl66 | 31.141 | 3 | −1434.75868 | −0.940 | 3.4859 |
| VASP | r2scan+rvv10 (4f in the core) | 600 | Dy6Bi12Zn6Cl66 | 27.279 | 3 | −1445.83086 | −0.920 | 2.4703 |
| VASP | r2scan+rvv10 (4f in the core) | 600 | Dy6Bi12Zn6Cl66 | 34.219 | 3 | −1423.43481 | −0.815 | 3.6750 |
| VASP | r2scan+rvv10 (4f in the core) | 600 | Dy6Bi12Zn6Cl66 | 27.693 | 3 | −1447.89996 | 0.059 | 2.8542 |
| VASP | r2scan+rvv10 (4f in the core) | 600 | Dy6Bi12Zn6Cl66 | 27.156 | 3 | −1455.26859 | −0.632 | 2.1751 |
| VASP | r2scan+rvv10 (4f in the core) | 600 | Dy6Bi12Zn6Cl66 | 27.367 | 3 | −1451.73382 | −0.344 | 1.9629 |
| VASP | r2scan+rvv10 (4f in the core) | 600 | Dy6Bi12Zn6Cl66 | 35.858 | 3 | −1415.05792 | −0.855 | 4.8336 |
